# Optical properties: KSe5Br3N4O3, polymorph S4

The nominal charges in KSe5Br3N4O3 are K +1, Se +4, Br -1, N -3 and O -2.

Optical properties of KSe5Br3N4O3 in polymorph S4
Structure: S4 (P1), 32 atoms
Method: independent electrons in r²SCAN+rVV10, shifted by 0.72 eV to HSE06's gap
Left out: excitons, local fields (not in the ±; a field response has them), transitions that need a phonon, spin–orbit coupling in the spectrum, bands over 25 eV up


VASP, static dielectric tensor before the shift
     E(ev)        X           Y           Z          XY          YZ          ZX
    0.000000    4.587002    4.254053    4.081568    0.356025   -0.275932   -0.154480

VASP, HSE06's levels at the band edges (eV)
 k-point     8 :       0.5000    0.5000    0.5000
  band No.  band energies     occupation
     97      -0.5324      2.00000
     98      -0.0484      2.00000
     99       2.3294      0.00000
    100       2.6593      0.00000
 k-point     6 :       0.5000    0.0000    0.5000
  band No.  band energies     occupation
     97      -0.5321      2.00000
     98      -0.0516      2.00000
     99       2.2014      0.00000
    100       2.6981      0.00000

Direct transitions in r²SCAN+rVV10, with oscillator strengths f along x, y, z
lowest: 1.535 eV at (-0.5, 0, -0.5), (Se p 84% and Br p 12%) → (Se p 53% and Br p 28%), f = 0.0031, 0.0034, 0.0033
lowest with f ≥ 0.05: 1.938 eV at (-0.5, -0.5, -0.5), (Se p 84% and Br p 12%) → (Se p 49% and Br p 36%), f = 0.0516, 0.0127, 0.0438

First and highest prominent peaks of the mean ε₂ below 12 eV
4.56 eV: 3.73, Br p → Se p 24% and Se p → Se p 15%
7.90 eV: 3.09, Se p → Se p 18% and Br p → Se p 9%
11.02 eV: 4.80, N p → N p 20%

Highest prominent peak of the loss function below 25 eV
18.3 eV: 1.33
at the end of that range it is higher, 1.55, so that peak isn't the main loss
the last 2 eV aren't reliable (no local fields, and the bands are running out)

Colour of daylight after 10 µm (CIELAB)
after the shift: L* 89, a* 7, b* 66
with no shift: L* 11, a* 49, b* 20

Values (± is the change between k-meshes, and at least the last digit)
Gap in r²SCAN+rVV10 (eV): 1.53
Gap in HSE06 (eV): 2.25 ± 0.01
Least direct gap after the shift (eV): 2.25 ± 0.01
Gap in HSE06 with r²SCAN's spin–orbit change (eV): 2.24 ± 0.01
Mean electronic permittivity after the shift: 3.92 ± 0.01
Most that the missing bands could add to it, by the sum rule: 0.12
Mean permittivity with no shift: 4.31
Mean index at 589 nm: 2.120 ± 0.001
Birefringence at 589 nm without local fields: 0.303 ± 0.002
Energy at which absorption first reaches 1 per µm (eV): 2.36 ± 0.30
Absorption 0.5 eV above the least direct gap (1/µm): 5.9 ± 2.1
Exciton's radius in the hydrogen model (Å): 1.1 (under the model's least radius, 8; binding: no value)
Ideal solar efficiency of a 500 nm film (%): 9.3 ± 0.8
Solar limit of a perfect absorber with the same gap (%): 17.5 ± 0.1

Wall time and hardware
Rough PBE steps, only to start the orbitals (for the spectrum), in VASP at 600 eV, 32 atoms of S4 (P1), 8 k-points, 128 bands: 180 s on 16 CPU cores (AMD EPYC)
r²SCAN+rVV10, self-consistent (for the spectrum), in VASP at 600 eV, 32 atoms of S4 (P1), 8 k-points, 128 bands: 274 s on 16 CPU cores (AMD EPYC)
r²SCAN+rVV10, dielectric function at the held density (for the spectrum), in VASP at 600 eV, 32 atoms of S4 (P1), 8 k-points, 336 bands: 356 s on 16 CPU cores (AMD EPYC)
r²SCAN+rVV10, dielectric function at the held density (for the spectrum), in VASP at 600 eV, 32 atoms of S4 (P1), 19 k-points, 336 bands: 729 s on 16 CPU cores (AMD EPYC)
r²SCAN+rVV10, dipoles at single k-points at the held density (for the spectrum), in VASP at 600 eV, 32 atoms of S4 (P1), 4 k-points, 144 bands: 174 s on 16 CPU cores (AMD EPYC)
Rough PBE steps, only to start the orbitals (for HSE06's gap), in VASP at 500 eV, 32 atoms of S4 (P1), 8 k-points, 127 bands: 73 s on 16 CPU cores (AMD EPYC)
r²SCAN, self-consistent (for HSE06's gap), in VASP at 500 eV, 32 atoms of S4 (P1), 8 k-points, 127 bands: 92 s on 16 CPU cores (AMD EPYC)
r²SCAN, continued with the band edges' points (for HSE06's gap), in VASP at 500 eV, 32 atoms of S4 (P1), 8 k-points, 127 bands: 92 s on 16 CPU cores (AMD EPYC)
HSE06, self-consistent from converged r²SCAN orbitals (for HSE06's gap), in VASP at 500 eV, 32 atoms of S4 (P1), 8 k-points, 120 bands: 1257 s on 16 CPU cores (AMD EPYC)
Rough PBE steps, only to start the orbitals (for the error bar of HSE06's gap), in VASP at 500 eV, 32 atoms of S4 (P1), 4 k-points, 127 bands: 43 s on 16 CPU cores (AMD EPYC)
r²SCAN, self-consistent (for the error bar of HSE06's gap), in VASP at 500 eV, 32 atoms of S4 (P1), 4 k-points, 127 bands: 82 s on 16 CPU cores (AMD EPYC)
r²SCAN, continued with the band edges' points (for the error bar of HSE06's gap), in VASP at 500 eV, 32 atoms of S4 (P1), 6 k-points, 128 bands: 115 s on 16 CPU cores (AMD EPYC)
HSE06, self-consistent from converged r²SCAN orbitals (for the error bar of HSE06's gap), in VASP at 500 eV, 32 atoms of S4 (P1), 6 k-points, 120 bands: 616 s on 16 CPU cores (AMD EPYC)
Rough PBE steps, only to start the orbitals (for the spin–orbit change), in VASP at 500 eV, 32 atoms of S4 (P1), 4 k-points, 127 bands: 47 s on 16 CPU cores (AMD EPYC)
r²SCAN, self-consistent (for the spin–orbit change), in VASP at 500 eV, 32 atoms of S4 (P1), 4 k-points, 127 bands: 89 s on 16 CPU cores (AMD EPYC)
r²SCAN, continued with the band edges' points (for the spin–orbit change), in VASP at 500 eV, 32 atoms of S4 (P1), 6 k-points, 128 bands: 110 s on 16 CPU cores (AMD EPYC)
Rough PBE steps, only to start the orbitals of spinors (for the spin–orbit change), in VASP at 500 eV, 32 atoms of S4 (P1), 4 k-points, 254 bands: 225 s on 16 CPU cores (AMD EPYC)
r²SCAN with spin–orbit coupling, self-consistent (for the spin–orbit change), in VASP at 500 eV, 32 atoms of S4 (P1), 4 k-points, 254 bands: 497 s on 16 CPU cores (AMD EPYC)
r²SCAN with spin–orbit coupling, continued with the band edges' points (for the spin–orbit change), in VASP at 500 eV, 32 atoms of S4 (P1), 6 k-points, 254 bands: 561 s on 16 CPU cores (AMD EPYC)

Further known sources of error: the limited number of empty bands.
